# A search under pressure: BaEuZnBr6

DFT here is VASP in r²SCAN+rVV10.

P1 at 15 GPa, as DFT relaxed it:
P-3; a 6.818, b 6.818, c 9.982, α 90.0, β 90.0, γ 120.0
Ba 2d 0.667 0.333 0.126
Eu 2d 0.333 0.667 0.367
Zn 2c 0.000 0.000 0.273
Br 6g 0.224 0.348 0.131
Br 6g 0.894 0.259 0.385
Ba has 9 Br at 3.07–3.19 Å; Eu has 9 Br at 2.90–3.10 Å; Zn has 6 Br at 2.48–2.52 Å.

VASP's OSZICAR for P1 at 15 GPa, and the stress from its OUTCAR, to which the script adds a correction for the finite basis (the Pulay stress):
       N       E                     dE             d eps       ncg     rms          rms(c)
DAV:   1     0.208201975275E+04    0.20820E+04   -0.69069E+04  4896   0.224E+03
DAV:   2     0.294050404110E+03   -0.17880E+04   -0.16464E+04  5560   0.628E+02
DAV:   3    -0.261043727852E+03   -0.55509E+03   -0.50937E+03  6872   0.314E+02
DAV:   4    -0.356283380893E+03   -0.95240E+02   -0.92214E+02  7696   0.159E+02
DAV:   5    -0.363059714972E+03   -0.67763E+01   -0.66605E+01  7872   0.532E+01
DAV:   6    -0.363692199651E+03   -0.63248E+00   -0.62462E+00  8448   0.146E+01    0.595E+01
DAV:   7    -0.335975602920E+03    0.27717E+02   -0.13126E+01  7368   0.680E+01    0.405E+01
DAV:   8    -0.336184484712E+03   -0.20888E+00   -0.54782E+00  8080   0.194E+01    0.284E+01
DAV:   9    -0.336123573276E+03    0.60911E-01   -0.19755E+00  8216   0.628E+00    0.255E+01
DAV:  10    -0.336310358430E+03   -0.18679E+00   -0.57618E-01  8256   0.373E+00    0.139E+01
DAV:  11    -0.336327788840E+03   -0.17430E-01   -0.43788E-01  7536   0.389E+00    0.159E+01
DAV:  12    -0.336351999284E+03   -0.24210E-01   -0.18754E-01  8656   0.177E+00    0.420E+00
DAV:  13    -0.336367558187E+03   -0.15559E-01   -0.96921E-02  8880   0.152E+00    0.537E+00
DAV:  14    -0.336373780167E+03   -0.62220E-02   -0.53040E-02  8824   0.783E-01    0.174E+00
DAV:  15    -0.336375685218E+03   -0.19051E-02   -0.36624E-02  8872   0.712E-01    0.197E-01
DAV:  16    -0.336377574847E+03   -0.18896E-02   -0.21613E-02  8936   0.400E-01    0.451E-01
DAV:  17    -0.336378841559E+03   -0.12667E-02   -0.13645E-02  8688   0.331E-01    0.215E-01
DAV:  18    -0.336379681302E+03   -0.83974E-03   -0.88480E-03  8928   0.205E-01    0.180E-01
DAV:  19    -0.336380139509E+03   -0.45821E-03   -0.57278E-03  8352   0.222E-01    0.217E-01
DAV:  20    -0.336380503508E+03   -0.36400E-03   -0.35043E-03  8784   0.133E-01    0.662E-02
DAV:  21    -0.336380711737E+03   -0.20823E-03   -0.24067E-03  8144   0.110E-01    0.416E-02
DAV:  22    -0.336380875194E+03   -0.16346E-03   -0.16805E-03  7376   0.793E-02    0.193E-02
DAV:  23    -0.336380980198E+03   -0.10500E-03   -0.10903E-03  6536   0.650E-02    0.147E-02
DAV:  24    -0.336381045461E+03   -0.65263E-04   -0.68640E-04  5440   0.469E-02    0.140E-02
DAV:  25    -0.336381085206E+03   -0.39744E-04   -0.42395E-04  4904   0.403E-02    0.218E-02
DAV:  26    -0.336381116337E+03   -0.31131E-04   -0.25841E-04  4328   0.305E-02    0.572E-03
DAV:  27    -0.336381132865E+03   -0.16529E-04   -0.17520E-04  4080   0.268E-02    0.305E-03
DAV:  28    -0.336381144707E+03   -0.11841E-04   -0.11217E-04  3912   0.226E-02    0.729E-03
DAV:  29    -0.336381151788E+03   -0.70809E-05   -0.78887E-05  3808   0.190E-02    0.530E-03
DAV:  30    -0.336381156977E+03   -0.51898E-05   -0.48900E-05  3768   0.178E-02
   1 F= -.33638116E+03 E0= -.33638116E+03  d E =-.420570E-12  mag=    14.0000
  in kB     148.19497   148.19497   148.30620    -0.00000     0.00000    -0.00000
  external pressure =      148.23 kB  Pullay stress =        0.00 kB

P2 at 15 GPa, as DFT relaxed it:
P1; a 6.846, b 8.435, c 12.044, α 75.0, β 73.7, γ 66.4
Ba 0.389 0.624 0.590
Ba 0.017 0.643 0.328
Ba 0.742 0.246 0.269
Eu 0.071 0.921 0.933
Eu 0.662 0.016 0.653
Eu 0.344 0.317 0.991
Zn 0.015 0.308 0.647
Zn 0.385 0.953 0.283
Zn 0.711 0.624 0.954
Br 0.089 0.985 0.672
Br 0.229 0.205 0.802
Br 0.643 0.322 0.753
Br 0.846 0.354 0.473
Br 0.644 0.952 0.919
Br 0.370 0.303 0.509
Br 0.479 0.636 0.318
Br 0.565 0.912 0.453
Br 0.038 0.952 0.422
Br 0.192 0.029 0.119
Br 0.929 0.628 0.604
Br 0.750 0.937 0.165
Br 0.779 0.297 0.991
Br 0.908 0.536 0.118
Br 0.347 0.627 0.077
Br 0.502 0.733 0.793
Br 0.291 0.272 0.255
Br 0.083 0.609 0.841
Ba has 10 Br at 3.03–3.61 Å; Eu has 9 Br at 2.88–3.21 Å; Zn has 6 Br at 2.44–2.55 Å.

VASP's OSZICAR for P2 at 15 GPa, and the stress from its OUTCAR, to which the script adds a correction for the finite basis (the Pulay stress):
       N       E                     dE             d eps       ncg     rms          rms(c)
DAV:   1     0.328248356784E+04    0.32825E+04   -0.10167E+05 10680   0.225E+03
DAV:   2     0.593231944833E+03   -0.26893E+04   -0.24417E+04 11536   0.654E+02
DAV:   3    -0.300877216011E+03   -0.89411E+03   -0.81683E+03 14040   0.332E+02
DAV:   4    -0.521211071321E+03   -0.22033E+03   -0.20696E+03 15696   0.191E+02
DAV:   5    -0.543735395184E+03   -0.22524E+02   -0.22075E+02 17224   0.821E+01
DAV:   6    -0.545322193252E+03   -0.15868E+01   -0.15601E+01 18280   0.194E+01    0.717E+01
DAV:   7    -0.503891623843E+03    0.41431E+02   -0.20347E+01 15800   0.688E+01    0.487E+01
DAV:   8    -0.504226832740E+03   -0.33521E+00   -0.80930E+00 16792   0.195E+01    0.336E+01
DAV:   9    -0.504197481750E+03    0.29351E-01   -0.31857E+00 17232   0.652E+00    0.311E+01
DAV:  10    -0.504419156350E+03   -0.22167E+00   -0.93709E-01 16320   0.503E+00    0.184E+01
DAV:  11    -0.504487436829E+03   -0.68280E-01   -0.75571E-01 15248   0.415E+00    0.236E+01
DAV:  12    -0.504516499803E+03   -0.29063E-01   -0.31041E-01 17824   0.245E+00    0.491E+00
DAV:  13    -0.504542016098E+03   -0.25516E-01   -0.16803E-01 18400   0.196E+00    0.842E+00
DAV:  14    -0.504550812496E+03   -0.87964E-02   -0.98518E-02 18184   0.985E-01    0.386E+00
DAV:  15    -0.504555150146E+03   -0.43376E-02   -0.62961E-02 18664   0.764E-01    0.152E+00
DAV:  16    -0.504558539619E+03   -0.33895E-02   -0.38840E-02 18800   0.510E-01    0.485E-01
DAV:  17    -0.504560805612E+03   -0.22660E-02   -0.24783E-02 18808   0.407E-01    0.286E-01
DAV:  18    -0.504562384712E+03   -0.15791E-02   -0.16403E-02 18792   0.285E-01    0.256E-01
DAV:  19    -0.504563325281E+03   -0.94057E-03   -0.10758E-02 18800   0.263E-01    0.115E-01
DAV:  20    -0.504564027727E+03   -0.70245E-03   -0.70799E-03 18808   0.171E-01    0.880E-02
DAV:  21    -0.504564434966E+03   -0.40724E-03   -0.47725E-03 18784   0.150E-01    0.434E-02
DAV:  22    -0.504564737705E+03   -0.30274E-03   -0.30734E-03 18520   0.109E-01    0.524E-02
DAV:  23    -0.504564933925E+03   -0.19622E-03   -0.20318E-03 17392   0.892E-02    0.530E-02
DAV:  24    -0.504565075709E+03   -0.14178E-03   -0.14105E-03 14160   0.664E-02    0.331E-02
DAV:  25    -0.504565167709E+03   -0.92000E-04   -0.92711E-04 11472   0.542E-02    0.219E-02
DAV:  26    -0.504565226053E+03   -0.58343E-04   -0.60260E-04  9760   0.427E-02    0.240E-02
DAV:  27    -0.504565267327E+03   -0.41275E-04   -0.39538E-04  8848   0.348E-02    0.212E-02
DAV:  28    -0.504565297187E+03   -0.29859E-04   -0.24408E-04  8096   0.291E-02    0.179E-02
DAV:  29    -0.504565312670E+03   -0.15483E-04   -0.15947E-04  7664   0.248E-02    0.152E-02
DAV:  30    -0.504565324701E+03   -0.12030E-04   -0.10442E-04  7504   0.223E-02    0.214E-02
DAV:  31    -0.504565331733E+03   -0.70327E-05   -0.73273E-05  7384   0.197E-02
   1 F= -.50456533E+03 E0= -.50456533E+03  d E =-.252916E-32  mag=    21.0000
  in kB     145.39283   148.09424   149.67473     0.12320     0.58530     0.54830
  external pressure =      147.72 kB  Pullay stress =        0.00 kB

S2677 at 15 GPa, as DFT relaxed it:
P-3; a 6.819, b 6.819, c 9.999, α 90.0, β 90.0, γ 120.0
Ba 2d 0.667 0.333 0.878
Eu 2d 0.667 0.333 0.379
Zn 1b 0.000 0.000 0.500
Zn 1a 0.000 0.000 0.000
Br 6g 0.773 0.649 0.133
Br 6g 0.361 0.106 0.620
Ba has 9 Br at 3.06–3.19 Å; Eu has 9 Br at 2.91–3.11 Å; Zn has 6 Br at 2.49–2.50 Å.

VASP's OSZICAR for S2677 at 15 GPa, and the stress from its OUTCAR, to which the script adds a correction for the finite basis (the Pulay stress):
       N       E                     dE             d eps       ncg     rms          rms(c)
DAV:   1     0.208742519037E+04    0.20874E+04   -0.69326E+04  5080   0.225E+03
DAV:   2     0.295575182408E+03   -0.17919E+04   -0.16518E+04  5616   0.631E+02
DAV:   3    -0.262464027348E+03   -0.55804E+03   -0.51256E+03  6888   0.315E+02
DAV:   4    -0.356455345213E+03   -0.93991E+02   -0.91247E+02  7736   0.160E+02
DAV:   5    -0.362994617651E+03   -0.65393E+01   -0.64295E+01  7952   0.522E+01
DAV:   6    -0.363586692716E+03   -0.59208E+00   -0.58490E+00  8480   0.139E+01    0.583E+01
DAV:   7    -0.335963356834E+03    0.27623E+02   -0.13082E+01  7328   0.666E+01    0.397E+01
DAV:   8    -0.336199139653E+03   -0.23578E+00   -0.52859E+00  7992   0.190E+01    0.281E+01
DAV:   9    -0.336158281103E+03    0.40859E-01   -0.18340E+00  8176   0.597E+00    0.252E+01
DAV:  10    -0.336318936011E+03   -0.16065E+00   -0.52607E-01  8256   0.376E+00    0.144E+01
DAV:  11    -0.336342965186E+03   -0.24029E-01   -0.43024E-01  7488   0.387E+00    0.164E+01
DAV:  12    -0.336368619951E+03   -0.25655E-01   -0.18431E-01  8656   0.199E+00    0.316E+00
DAV:  13    -0.336381247171E+03   -0.12627E-01   -0.93206E-02  8616   0.161E+00    0.499E+00
DAV:  14    -0.336387233420E+03   -0.59862E-02   -0.53181E-02  8960   0.690E-01    0.128E+00
DAV:  15    -0.336388904263E+03   -0.16708E-02   -0.35234E-02  8784   0.721E-01    0.179E-01
DAV:  16    -0.336390661024E+03   -0.17568E-02   -0.20757E-02  8960   0.423E-01    0.552E-01
DAV:  17    -0.336391918413E+03   -0.12574E-02   -0.13068E-02  8752   0.323E-01    0.307E-01
DAV:  18    -0.336392749909E+03   -0.83150E-03   -0.87406E-03  8960   0.197E-01    0.182E-01
DAV:  19    -0.336393194620E+03   -0.44471E-03   -0.56510E-03  8408   0.225E-01    0.170E-01
DAV:  20    -0.336393536649E+03   -0.34203E-03   -0.33502E-03  8832   0.123E-01    0.100E-01
DAV:  21    -0.336393761428E+03   -0.22478E-03   -0.23546E-03  8272   0.108E-01    0.454E-02
DAV:  22    -0.336393904524E+03   -0.14310E-03   -0.15415E-03  7632   0.750E-02    0.250E-02
DAV:  23    -0.336394003626E+03   -0.99102E-04   -0.10116E-03  6584   0.627E-02    0.280E-02
DAV:  24    -0.336394064385E+03   -0.60759E-04   -0.66145E-04  5336   0.456E-02    0.244E-02
DAV:  25    -0.336394101315E+03   -0.36930E-04   -0.42316E-04  4744   0.402E-02    0.138E-02
DAV:  26    -0.336394127807E+03   -0.26491E-04   -0.26035E-04  4176   0.313E-02    0.715E-03
DAV:  27    -0.336394147655E+03   -0.19848E-04   -0.16797E-04  4024   0.273E-02    0.973E-03
DAV:  28    -0.336394156727E+03   -0.90727E-05   -0.10956E-04  3880   0.222E-02    0.254E-03
DAV:  29    -0.336394164300E+03   -0.75721E-05   -0.72582E-05  3768   0.209E-02    0.849E-03
DAV:  30    -0.336394168555E+03   -0.42551E-05   -0.50653E-05  3736   0.169E-02
   1 F= -.33639417E+03 E0= -.33639417E+03  d E =-.363336E-18  mag=    14.0000
  in kB     147.81767   147.81767   147.89312     0.00000    -0.00000    -0.00000
  external pressure =      147.84 kB  Pullay stress =        0.00 kB

S2 at 15 GPa, as DFT relaxed it:
P-1; a 9.410, b 9.491, c 10.381, α 113.7, β 93.8, γ 98.8
Ba 2i 0.034 0.742 0.769
Ba 2i 0.987 0.764 0.261
Eu 2i 0.624 0.317 0.846
Eu 2i 0.590 0.482 0.350
Zn 2i 0.345 0.121 0.092
Zn 2i 0.378 0.948 0.605
Br 2i 0.659 0.769 0.299
Br 2i 0.793 0.122 0.917
Br 2i 0.896 0.577 0.443
Br 2i 0.768 0.450 0.131
Br 2i 0.598 0.096 0.174
Br 2i 0.873 0.895 0.058
Br 2i 0.119 0.479 0.127
Br 2i 0.351 0.662 0.450
Br 2i 0.351 0.978 0.382
Br 2i 0.305 0.278 0.330
Br 2i 0.102 0.913 0.581
Br 2i 0.430 0.360 0.057
Ba has 9 or 10 Br at 2.96–3.57 Å; Eu has 8 or 9 Br at 2.78–3.38 Å; Zn has 6 Br at 2.41–2.85 Å.

VASP's OSZICAR for S2 at 15 GPa, and the stress from its OUTCAR, to which the script adds a correction for the finite basis (the Pulay stress):
       N       E                     dE             d eps       ncg     rms          rms(c)
DAV:   1     0.418005976339E+04    0.41801E+04   -0.13783E+05 14070   0.222E+03
DAV:   2     0.611567213153E+03   -0.35685E+04   -0.32805E+04 15585   0.621E+02
DAV:   3    -0.508113162553E+03   -0.11197E+04   -0.10279E+04 19200   0.313E+02
DAV:   4    -0.709943890017E+03   -0.20183E+03   -0.19496E+03 21555   0.164E+02
DAV:   5    -0.725293391383E+03   -0.15350E+02   -0.15086E+02 22455   0.569E+01
DAV:   6    -0.726587102626E+03   -0.12937E+01   -0.12781E+01 23685   0.147E+01    0.893E+01
DAV:   7    -0.670178990485E+03    0.56408E+02   -0.25922E+01 21015   0.697E+01    0.625E+01
DAV:   8    -0.670041783536E+03    0.13721E+00   -0.11648E+01 22785   0.218E+01    0.432E+01
DAV:   9    -0.669886688826E+03    0.15509E+00   -0.52026E+00 22935   0.774E+00    0.377E+01
DAV:  10    -0.670329999428E+03   -0.44331E+00   -0.20135E+00 22455   0.605E+00    0.196E+01
DAV:  11    -0.670301443871E+03    0.28556E-01   -0.93787E-01 20655   0.491E+00    0.232E+01
DAV:  12    -0.670329659503E+03   -0.28216E-01   -0.42341E-01 24420   0.178E+00    0.165E+01
DAV:  13    -0.670350348471E+03   -0.20689E-01   -0.29721E-01 23370   0.327E+00    0.385E+00
DAV:  14    -0.670360878821E+03   -0.10530E-01   -0.16301E-01 24180   0.141E+00    0.519E+00
DAV:  15    -0.670369319205E+03   -0.84404E-02   -0.83084E-02 25170   0.822E-01    0.314E+00
DAV:  16    -0.670373905332E+03   -0.45861E-02   -0.51041E-02 24570   0.557E-01    0.131E+00
DAV:  17    -0.670376621634E+03   -0.27163E-02   -0.32669E-02 25200   0.435E-01    0.782E-01
DAV:  18    -0.670378468078E+03   -0.18464E-02   -0.20608E-02 25005   0.385E-01    0.383E-01
DAV:  19    -0.670379751156E+03   -0.12831E-02   -0.12926E-02 25200   0.245E-01    0.153E-01
DAV:  20    -0.670380595482E+03   -0.84433E-03   -0.88135E-03 25170   0.174E-01    0.116E-01
DAV:  21    -0.670381137900E+03   -0.54242E-03   -0.60074E-03 25200   0.151E-01    0.886E-02
DAV:  22    -0.670381483837E+03   -0.34594E-03   -0.38452E-03 24795   0.115E-01    0.757E-02
DAV:  23    -0.670381735891E+03   -0.25205E-03   -0.25421E-03 24495   0.891E-02    0.901E-02
DAV:  24    -0.670381894081E+03   -0.15819E-03   -0.17208E-03 21990   0.673E-02    0.600E-02
DAV:  25    -0.670381996228E+03   -0.10215E-03   -0.11306E-03 17460   0.569E-02    0.451E-02
DAV:  26    -0.670382071631E+03   -0.75403E-04   -0.75988E-04 13290   0.428E-02    0.185E-02
DAV:  27    -0.670382119849E+03   -0.48218E-04   -0.50049E-04 12525   0.359E-02    0.210E-02
DAV:  28    -0.670382149450E+03   -0.29600E-04   -0.33457E-04 11895   0.289E-02    0.191E-02
DAV:  29    -0.670382170631E+03   -0.21182E-04   -0.21602E-04 10905   0.268E-02    0.150E-02
DAV:  30    -0.670382181244E+03   -0.10613E-04   -0.13921E-04 10650   0.225E-02    0.133E-02
DAV:  31    -0.670382190530E+03   -0.92855E-05   -0.93160E-05 10410   0.227E-02
   1 F= -.67038219E+03 E0= -.67038219E+03  d E =-.203956E-12  mag=    28.0000
  in kB     148.68701   148.07444   148.30207     0.18640     0.25612    -0.06045
  external pressure =      148.35 kB  Pullay stress =        0.00 kB

EuBr2 at 15 GPa, as DFT relaxed it:
P-62m; a 7.641, b 7.641, c 4.043, α 90.0, β 90.0, γ 120.0
Eu 1b 0.000 0.000 0.500
Eu 2c 0.333 0.667 0.000
Br 3f 0.260 0.000 0.000
Br 3g 0.596 0.000 0.500
Eu has 9 Br at 2.84–3.09 Å.

VASP's OSZICAR for EuBr2 at 15 GPa, and the stress from its OUTCAR, to which the script adds a correction for the finite basis (the Pulay stress):
       N       E                     dE             d eps       ncg     rms          rms(c)
DAV:   1     0.103103495957E+04    0.10310E+04   -0.43199E+04  7640   0.177E+03
DAV:   2     0.457253815188E+02   -0.98531E+03   -0.87703E+03  7776   0.412E+02
DAV:   3    -0.198043956999E+03   -0.24377E+03   -0.21603E+03  8704   0.203E+02
DAV:   4    -0.221209522901E+03   -0.23166E+02   -0.22686E+02 11176   0.749E+01
DAV:   5    -0.222065027836E+03   -0.85550E+00   -0.85065E+00 12744   0.154E+01
DAV:   6    -0.222138932058E+03   -0.73904E-01   -0.73746E-01 14616   0.276E+00    0.719E+01
DAV:   7    -0.212441772858E+03    0.96972E+01   -0.11076E+01 10700   0.214E+01    0.491E+01
DAV:   8    -0.213774993167E+03   -0.13332E+01   -0.41817E+00 11784   0.134E+01    0.379E+01
DAV:   9    -0.213739235346E+03    0.35758E-01   -0.12990E+00 12960   0.484E+00    0.363E+01
DAV:  10    -0.213936421553E+03   -0.19719E+00   -0.54596E-01 12828   0.543E+00    0.244E+01
DAV:  11    -0.214065300178E+03   -0.12888E+00   -0.19725E-01 11892   0.239E+00    0.313E+01
DAV:  12    -0.214036646141E+03    0.28654E-01   -0.70535E-02 12272   0.288E+00    0.185E+01
DAV:  13    -0.214045465760E+03   -0.88196E-02   -0.15524E-01 12680   0.592E+00    0.595E+00
DAV:  14    -0.214041259867E+03    0.42059E-02   -0.45551E-02 11680   0.128E+00    0.616E+00
DAV:  15    -0.214040754086E+03    0.50578E-03   -0.59191E-03 14192   0.276E-01    0.673E+00
DAV:  16    -0.214035278306E+03    0.54758E-02   -0.13139E-02 11916   0.837E-01    0.227E+00
DAV:  17    -0.214035742362E+03   -0.46406E-03   -0.24253E-03 12272   0.261E-01    0.104E+00
DAV:  18    -0.214035840056E+03   -0.97693E-04   -0.36852E-04 12260   0.126E-01    0.231E-01
DAV:  19    -0.214035886922E+03   -0.46866E-04   -0.19421E-04 12336   0.659E-02    0.890E-02
DAV:  20    -0.214035904845E+03   -0.17924E-04   -0.62784E-05 14004   0.389E-02    0.145E-01
DAV:  21    -0.214035909360E+03   -0.45143E-05   -0.14967E-05 10952   0.249E-02    0.160E-01
DAV:  22    -0.214035907865E+03    0.14948E-05   -0.80668E-06  9280   0.192E-02
   1 F= -.21403591E+03 E0= -.21403357E+03  d E =-.468457E-02  mag=    20.9989
  in kB     145.79481   145.79481   146.07366    -0.00000    -0.00000     0.00000
  external pressure =      145.89 kB  Pullay stress =        0.00 kB

BaZnBr4 at 15 GPa, as DFT relaxed it:
C2/c; a 5.794, b 16.605, c 11.039, α 90.0, β 93.7, γ 90.0
Ba 8f 0.705 0.100 0.113
Zn 4e 0.000 0.299 0.250
Zn 4e 0.000 0.103 0.750
Br 8f 0.195 0.193 0.136
Br 8f 0.655 0.297 0.110
Br 8f 0.154 0.405 0.111
Br 8f 0.682 0.496 0.631
Ba has 11 Br at 3.13–3.44 Å; Zn has 6 Br at 2.45–2.53 Å.

VASP's OSZICAR for BaZnBr4 at 15 GPa, and the stress from its OUTCAR, to which the script adds a correction for the finite basis (the Pulay stress):
       N       E                     dE             d eps       ncg     rms          rms(c)
DAV:   1    -0.387565886256E+03   -0.38757E+03   -0.67294E+00  5744   0.214E+01    0.214E+00
DAV:   2    -0.387494245750E+03    0.71641E-01   -0.74782E-01  5784   0.184E+01    0.963E-01
DAV:   3    -0.387487085898E+03    0.71599E-02   -0.10776E-01  6032   0.518E+00    0.432E-01
DAV:   4    -0.387487050518E+03    0.35379E-04   -0.29573E-02  6120   0.404E+00    0.194E-01
DAV:   5    -0.387487561875E+03   -0.51136E-03   -0.56224E-03  6112   0.891E-01    0.984E-02
DAV:   6    -0.387487512314E+03    0.49560E-04   -0.74587E-04  6096   0.272E-01    0.306E-02
DAV:   7    -0.387487462617E+03    0.49697E-04   -0.14940E-04  5264   0.192E-01    0.116E-02
DAV:   8    -0.387487454894E+03    0.77238E-05   -0.22247E-05  3440   0.136E-01    0.259E-03
DAV:   9    -0.387487450245E+03    0.46490E-05   -0.61942E-06  3016   0.473E-02
   1 F= -.38748745E+03 E0= -.38748745E+03  d E =-.284640E-21
  in kB     149.82346   150.43660   149.87692    -0.00000    -0.00000    -0.12207
  external pressure =      150.05 kB  Pullay stress =        0.00 kB
